# Optical properties: Si3SnGeO9, polymorph S736

The nominal charges in Si3SnGeO9 are Si +4, Sn +2, Ge +4 and O -2.

Optical properties of Si3SnGeO9 in polymorph S736
Structure: S736 (P21), 28 atoms
Method: independent electrons in r²SCAN+rVV10, shifted by 0.78 eV to HSE06's gap
Left out: excitons, local fields (not in the ±; a field response has them), transitions that need a phonon, spin–orbit coupling in the spectrum, bands over 26 eV up


VASP, static dielectric tensor before the shift
     E(ev)        X           Y           Z          XY          YZ          ZX
    0.000000    2.769729    2.792973    2.807920    0.000000    0.000000   -0.035241

VASP, HSE06's levels at the band edges (eV)
 k-point     5 :       0.0000    0.0000    0.5000
  band No.  band energies     occupation
     93       0.4348      2.00000
     94       1.2570      2.00000
     95       6.0590      0.00000
     96       6.1835      0.00000

Direct transitions in r²SCAN+rVV10, with oscillator strengths f along x, y, z
lowest: 4.024 eV at (0, 0, -0.5), (O p 54%, Sn s 24% and Sn p 17%) → (O s 29%, Sn p 28%, O p 18% and Ge s 15%), f = 0.0000, 0.0401, 0.0000
lowest with f ≥ 0.05: 4.072 eV at (0, 0, 0.333), (O p 54%, Sn s 24% and Sn p 17%) → (Sn p 31%, O s 25%, O p 20% and Ge s 15%), f = 0.1762, 0.0333, 0.0125

First and highest prominent peaks of the mean ε₂ below 15 eV
5.68 eV: 2.09, O p → Sn p 19% and O p → O p 12%
7.82 eV: 2.03, O p → Sn p 26% and O p → O p 19%
12.74 eV: 2.51, O p → O p 30% and O p → Si p 13%

Highest prominent peak of the loss function below 25 eV
24.2 eV: 1.55
the last 2 eV aren't reliable (no local fields, and the bands are running out)

Colour of daylight after 10 µm (CIELAB)
after the shift: L* 100, a* 0, b* 0
with no shift: L* 100, a* 0, b* 0

Values (± is the change between k-meshes, and at least the last digit)
Gap in r²SCAN+rVV10 (eV): 4.02
Gap in HSE06 (eV): 4.80 ± 0.01
Least direct gap after the shift (eV): 4.80 ± 0.01
Gap in HSE06 with r²SCAN's spin–orbit change (eV): 4.79 ± 0.01
Mean electronic permittivity after the shift: 2.66 ± 0.01
Most that the missing bands could add to it, by the sum rule: 0.46
Mean permittivity with no shift: 2.79
Mean index at 589 nm: 1.656 ± 0.001
Birefringence at 589 nm without local fields: 0.024 ± 0.001
Abbe number: 33 ± 1
Energy at which absorption first reaches 1 per µm (eV): 4.91 ± 0.01
Absorption 0.5 eV above the least direct gap (1/µm): 13.9 ± 3.5
Exciton's radius in the hydrogen model (Å): 2.2 (under the model's least radius, 8; binding: no value)



Wall time and hardware
Rough PBE steps, only to start the orbitals (for the spectrum), in VASP at 600 eV, 28 atoms of S736 (P21), 12 k-points, 120 bands: 43 s on 16 CPU cores (AMD EPYC)
r²SCAN+rVV10, self-consistent (for the spectrum), in VASP at 600 eV, 28 atoms of S736 (P21), 12 k-points, 120 bands: 86 s on 16 CPU cores (AMD EPYC)
r²SCAN+rVV10, dielectric function at the held density (for the spectrum), in VASP at 600 eV, 28 atoms of S736 (P21), 12 k-points, 224 bands: 85 s on 16 CPU cores (AMD EPYC)
r²SCAN+rVV10, dielectric function at the held density (for the spectrum), in VASP at 600 eV, 28 atoms of S736 (P21), 28 k-points, 224 bands: 227 s on 16 CPU cores (AMD EPYC)
r²SCAN+rVV10, dipoles at single k-points at the held density (for the spectrum), in VASP at 600 eV, 28 atoms of S736 (P21), 3 k-points, 128 bands: 27 s on 16 CPU cores (AMD EPYC)
Rough PBE steps, only to start the orbitals (for HSE06's gap), in VASP at 500 eV, 28 atoms of S736 (P21), 8 k-points, 120 bands: 46 s on 16 CPU cores (AMD EPYC)
r²SCAN, self-consistent (for HSE06's gap), in VASP at 500 eV, 28 atoms of S736 (P21), 8 k-points, 120 bands: 80 s on 16 CPU cores (AMD EPYC)
r²SCAN, continued with the band edges' points (for HSE06's gap), in VASP at 500 eV, 28 atoms of S736 (P21), 8 k-points, 120 bands: 81 s on 16 CPU cores (AMD EPYC)
HSE06, self-consistent from converged r²SCAN orbitals (for HSE06's gap), in VASP at 500 eV, 28 atoms of S736 (P21), 8 k-points, 104 bands: 1175 s on 16 CPU cores (AMD EPYC)
Rough PBE steps, only to start the orbitals (for the error bar of HSE06's gap), in VASP at 500 eV, 28 atoms of S736 (P21), 4 k-points, 120 bands: 20 s on 16 CPU cores (AMD EPYC)
r²SCAN, self-consistent (for the error bar of HSE06's gap), in VASP at 500 eV, 28 atoms of S736 (P21), 4 k-points, 120 bands: 26 s on 16 CPU cores (AMD EPYC)
r²SCAN, continued with the band edges' points (for the error bar of HSE06's gap), in VASP at 500 eV, 28 atoms of S736 (P21), 5 k-points, 120 bands: 39 s on 16 CPU cores (AMD EPYC)
HSE06, self-consistent from converged r²SCAN orbitals (for the error bar of HSE06's gap), in VASP at 500 eV, 28 atoms of S736 (P21), 5 k-points, 112 bands: 220 s on 16 CPU cores (AMD EPYC)
Rough PBE steps, only to start the orbitals (for the spin–orbit change), in VASP at 500 eV, 28 atoms of S736 (P21), 4 k-points, 120 bands: 22 s on 16 CPU cores (AMD EPYC)
r²SCAN, self-consistent (for the spin–orbit change), in VASP at 500 eV, 28 atoms of S736 (P21), 4 k-points, 120 bands: 37 s on 16 CPU cores (AMD EPYC)
r²SCAN, continued with the band edges' points (for the spin–orbit change), in VASP at 500 eV, 28 atoms of S736 (P21), 5 k-points, 120 bands: 52 s on 16 CPU cores (AMD EPYC)
Rough PBE steps, only to start the orbitals of spinors (for the spin–orbit change), in VASP at 500 eV, 28 atoms of S736 (P21), 6 k-points, 240 bands: 135 s on 16 CPU cores (AMD EPYC)
r²SCAN with spin–orbit coupling, self-consistent (for the spin–orbit change), in VASP at 500 eV, 28 atoms of S736 (P21), 6 k-points, 240 bands: 260 s on 16 CPU cores (AMD EPYC)
r²SCAN with spin–orbit coupling, continued with the band edges' points (for the spin–orbit change), in VASP at 500 eV, 28 atoms of S736 (P21), 7 k-points, 240 bands: 187 s on 16 CPU cores (AMD EPYC)

Further known sources of error: the limited number of empty bands.
